# Molecular dynamics: survival, melting and thermal motion: Fe5Pd4O2F14, polymorph S3

The nominal charges in Fe5Pd4O2F14 are Fe +2, Pd +2, O -2 and F -1.

Heating polymorph S3 at 20 K/ps and zero pressure in the learned potential (450 atoms, classical nuclei, and no surface, so a crystal superheats); ± is the standard error over runs, or half the step between readings if larger
run   mean order stays under 0.25 (K)  all atoms flow (K)  run ended (K)
1     1720                             1720                1920, flowing
2     1720                             1720                1880, flowing
3     1720                             1720                1920, flowing
mean  1720 ± 20                        1720 ± 20

The melt less the crystal, both at 1240 K; ± is from five blocks of 8 ps in all, doubled for their correlation, and leaves out slower swings of the melt, which may not have settled in so short a run
enthalpy, the heat of melting (meV/atom)  118 ± 9
change of volume (Å³/atom)                0.06 ± 0.10

A slab of the crystal beside its melt, which began as a third of the box, 40 ps at each temperature after 4 ps of settling; the rise is between the run's first and last 6 ps, so it misses what melted sooner and can be small where the slab has gone; ± is from the enthalpy's scatter, allowing for its correlation; only growth shows that a run is below the melting point, since a slab can stand this long above it
T (K)  enthalpy's rise (% of the heat of melting)  slab's atoms still in place, steadiest element (%)  melt on the lattice (%)
990    -9 ± 3                                      100                                                 6 to 8
1110   -9 ± 2                                      96                                                  4 to 6
1230   11 ± 4                                      78                                                  6 to 4
1360   20 ± 5                                      68                                                  5 to 4
1480   56 ± 7                                      3                                                   5 to 4
1600   30 ± 5                                      1                                                   4 to 4

Fixed temperatures, 50 ps each; ± is from five blocks; the enthalpy is from the crystal at rest; order is 1 at rest, and falls to 0 in a liquid but also where whole layers slide or groups turn; moves are over the last 40 ps, after settling; relaxed is the last frame at 0 K against the start
T set (K)  found (K)  enthalpy (meV/atom)  V (Å³/atom)     mean order  elements' order  atoms beyond 2 Å, 6 Å (%)  relaxed (meV/atom)
300        298        77.3 ± 0.5           14.542 ± 0.023  0.97        0.94 to 1.00     0, 0                       -1.0
500        505        133.3 ± 1.3          14.808 ± 0.013  0.96        0.94 to 1.01     0, 0                       0.0
700        704        186.3 ± 1.8          14.797 ± 0.016  0.93        0.89 to 1.01     0, 0                       0.3
925        930        248.4 ± 1.6          14.877 ± 0.017  0.90        0.86 to 0.97     0, 0                       -0.6
1125       1132       305.5 ± 1.4          14.949 ± 0.014  0.88        0.82 to 0.97     0, 0                       0.0

Straight lines through the runs set at 300, 500, 700, 925 and 1125 K, against the temperatures found
volume expansion (10⁻⁶/K)  29 ± 8
heat capacity (k/atom)     3.17 ± 0.02

Motion with no defects put in: the thermal factor B at 300 K, which is 8π² times an atom's variance along one direction, among those that kept to one site; and the moves from start to end of 40 ps at 1125 K; D is an upper limit where under two atoms went 6 Å
element  B (Å²)       atoms in B  atoms beyond 2 Å  beyond 6 Å  D (cm²/s)
O        0.62 ± 0.01  36          0 of 36           0           not resolved
F        1.38 ± 0.02  252         0 of 252          0           not resolved
Fe       0.48 ± 0.01  90          0 of 90           0           not resolved
Pd       0.55 ± 0.01  72          0 of 72           0           not resolved

Configurations for which the potential warned that its answers are less reliable, which the errors here leave out
in                              share (%)
the heating                     64
the runs beside the melt        46
the runs at fixed temperatures  77

Wall time and hardware
Molecular dynamics (heating, beside the melt, fixed temperatures, with vacancies) in the learned potential, 450 to 1350 atoms, 742873 configurations: 3101 s on one NVIDIA H100 shared with up to 1 other run
